# A pull to the peak of the stress for O5: Mg3Ga2B4O12

Its self-consistent runs, the preliminary ones and those for corrections included. Energies and band edges depend on the cutoff and k-points, and different programs and functionals share no zero. A gap that is reported also takes in k-points off these meshes
| Program | Functional | Cutoff (eV) | Cell | Å³/atom | k-points | Energy (eV) | Band edges on its mesh (eV) | Pressure (GPa) | Largest force (eV/Å) |
| --- | --- | --- | --- | --- | --- | --- | --- | --- | --- |
| Our DFT code | r2scan+rvv10 | 500 | Mg3Ga2B4O12 | 8.838 | 14 | −20825.26441 | 6.7416 11.8445 | 0.000 | 0.0006 |
| Our DFT code | r2scan+rvv10 | 500 | Mg3Ga2B4O12 | 8.838 | 44 | −20825.26449 | 6.7788 11.8445 | 0.000 | 0.0006 |
| Our DFT code | r2scan+rvv10 | 500 | Mg3Ga2B4O12 | 8.876 | 20 | −20825.25086 | 6.7463 11.7417 | −0.130 | 0.0012 |
| Our DFT code | r2scan+rvv10 | 500 | Mg3Ga2B4O12 | 9.003 | 20 | −20825.23377 | 6.5428 11.4722 | −2.789 | 0.0002 |
| Our DFT code | r2scan+rvv10 | 500 | Mg3Ga2B4O12 | 8.903 | 20 | −20825.25222 | 6.7022 11.6844 | −0.719 | 0.0005 |
| Our DFT code | r2scan+rvv10 | 500 | Mg3Ga2B4O12 | 8.903 | 20 | −20825.25222 | 6.7032 11.6858 | −0.701 | 0.0016 |
| Our DFT code | r2scan+rvv10 | 500 | Mg3Ga2B4O12 | 9.095 | 20 | −20825.07600 | 6.4908 11.2038 | −2.530 | 0.0002 |
| Our DFT code | r2scan+rvv10 | 500 | Mg3Ga2B4O12 | 9.100 | 20 | −20825.07608 | 6.4832 11.1943 | −2.627 | 0.0015 |
| Our DFT code | r2scan+rvv10 | 500 | Mg3Ga2B4O12 | 9.357 | 20 | −20824.55166 | 6.2139 10.5344 | −4.549 | 0.0033 |
| Our DFT code | r2scan+rvv10 | 500 | Mg3Ga2B4O12 | 9.377 | 20 | −20824.55235 | 6.1798 10.4986 | −4.904 | 0.0078 |
| Our DFT code | r2scan+rvv10 | 500 | Mg3Ga2B4O12 | 9.649 | 20 | −20823.75035 | 5.9032 9.8129 | −6.490 | 0.0035 |
| Our DFT code | r2scan+rvv10 | 500 | Mg3Ga2B4O12 | 9.667 | 20 | −20823.75090 | 5.8757 9.7834 | −6.779 | 0.0027 |
| Our DFT code | r2scan+rvv10 | 500 | Mg3Ga2B4O12 | 9.954 | 20 | −20822.72295 | 5.5885 9.0933 | −7.996 | 0.0051 |
| Our DFT code | r2scan+rvv10 | 500 | Mg3Ga2B4O12 | 9.976 | 20 | −20822.72366 | 5.5564 9.0600 | −8.293 | 0.0042 |
| Our DFT code | r2scan+rvv10 | 500 | Mg3Ga2B4O12 | 10.281 | 20 | −20821.51780 | 5.2573 8.3663 | −9.203 | 0.0054 |
| Our DFT code | r2scan+rvv10 | 500 | Mg3Ga2B4O12 | 10.303 | 20 | −20821.51842 | 5.2274 8.3365 | −9.459 | 0.0054 |
| Our DFT code | r2scan+rvv10 | 500 | Mg3Ga2B4O12 | 10.629 | 20 | −20820.17790 | 4.9190 7.6275 | −10.092 | 0.0039 |
| Our DFT code | r2scan+rvv10 | 500 | Mg3Ga2B4O12 | 10.649 | 20 | −20820.17852 | 4.8966 7.6046 | −10.286 | 0.0074 |
| Our DFT code | r2scan+rvv10 | 500 | Mg3Ga2B4O12 | 10.996 | 20 | −20818.74282 | 4.5918 6.8496 | −10.645 | 0.0043 |
| Our DFT code | r2scan+rvv10 | 500 | Mg3Ga2B4O12 | 11.019 | 20 | −20818.74347 | 4.5703 6.8273 | −10.846 | 0.0097 |
| Our DFT code | r2scan+rvv10 | 500 | Mg3Ga2B4O12 | 11.391 | 20 | −20817.25012 | 4.3841 5.9532 | −10.948 | 0.0073 |
| Our DFT code | r2scan+rvv10 | 500 | Mg3Ga2B4O12 | 11.411 | 20 | −20817.25057 | 4.3628 5.9318 | −11.092 | 0.0055 |
| Our DFT code | r2scan+rvv10 | 500 | Mg3Ga2B4O12 | 11.805 | 20 | −20815.73914 | 4.1681 4.8196 | −10.809 | 0.0014 |
| Our DFT code | r2scan+rvv10 | 500 | Mg3Ga2B4O12 | 11.805 | 44 | −20815.73916 | 4.1681 4.8196 | −10.809 | 0.0014 |
| Our DFT code | r2scan+rvv10 | 500 | Mg3Ga2B4O12 | 11.830 | 44 | −20815.73975 | 4.1456 4.7926 | −10.959 | 0.0018 |
| Our DFT code | r2scan+rvv10 | 500 | Mg3Ga2B4O12 | 12.255 | 44 | −20814.82532 |  | −3.427 | 0.0083 |
| Our DFT code | r2scan+rvv10 | 500 | Mg3Ga2B4O12 | 12.255 | 78 | −20814.81559 |  | −3.495 | 0.0074 |
| Our DFT code | r2scan+rvv10 | 500 | Mg3Ga2B4O12 | 12.333 | 78 | −20814.81997 |  | −4.056 | 0.0076 |
